# A search for the easiest sulfiding for F1-1: V3Sn5ClO12

Its self-consistent runs, the preliminary ones and those for corrections included. Energies and band edges depend on the cutoff and k-points, and different programs and functionals share no zero
| Program | Functional | Cutoff (eV) | Cell | Å³/atom | k-points | Energy (eV) | Pressure (GPa) | Largest force (eV/Å) |
| --- | --- | --- | --- | --- | --- | --- | --- | --- |
| VASP | r2scan+rvv10 (spin) | 500 | Sn4Cl8 | 27.847 | 8 | −157.57298 |  | 0.0579 |
| VASP | r2scan+rvv10 | 600 | Sn4Cl8 | 26.210 | 6 | −157.63225 | 0.088 | 0.0108 |
| VASP | r2scan+rvv10 | 600 | Sn4Cl8 | 26.210 | 20 | −157.66749 | 0.078 | 0.0360 |
| VASP | r2scan+rvv10 (spin) | 500 | Sn2O4 | 12.091 | 15 | −83.33456 |  | 0.0493 |
| VASP | r2scan+rvv10 | 600 | Sn2O4 | 12.022 | 12 | −83.33614 | −0.017 | 0.0026 |
| VASP | r2scan+rvv10 | 600 | Sn2O4 | 12.022 | 42 | −83.34061 | 0.068 | 0.0047 |
| VASP | r2scan+rvv10 (spin) | 500 | V6O10 | 10.182 | 12 | −196.06986 |  | 0.2201 |
| VASP | r2scan+rvv10 (spin) | 600 | V6O10 | 10.033 | 21 | −196.24395 | 0.038 | 0.0096 |
| VASP | r2scan+rvv10 | 500 | V6O10 | 10.033 | 31 | −192.45354 |  | 0.8273 |
| VASP | r2scan+rvv10 (spin) | 500 | V6O10 | 10.033 | 31 | −196.14934 |  | 0.0194 |
| VASP | r2scan+rvv10 (spin) | 500 | V6O10 | 10.033 | 31 | −195.53276 |  | 0.4488 |
| VASP | r2scan+rvv10 (spin) | 500 | V6O10 | 10.033 | 31 | −195.33160 |  | 0.2623 |
| VASP | r2scan+rvv10 (spin) | 500 | V6O10 | 10.033 | 31 | −195.69936 |  | 0.7804 |
| VASP | r2scan+rvv10 (spin) | 500 | V12O20 | 10.033 | 31 | −391.61152 |  | 0.6933 |
| VASP | r2scan+rvv10 (spin) | 500 | V6O10 | 10.033 | 39 | −196.15126 |  | 0.0219 |
| VASP | r2scan+rvv10 (spin) | 500 | V12O20 | 10.033 | 18 | −391.33540 |  | 0.1558 |
| VASP | r2scan+rvv10 (spin) | 600 | V12O20 | 10.061 | 10 | −392.02494 | −0.029 | 0.0279 |
| VASP | r2scan+rvv10 (spin) | 600 | V12O20 | 10.061 | 82 | −392.02478 | −0.009 | 0.0290 |
| VASP | r2scan+rvv10 (spin) | 600 | V6O10 | 10.033 | 93 | −196.24256 | 0.086 | 0.0223 |
| VASP | r2scan+rvv10 | 600 | S1H2 | 650.000 | 1 | −14.82476 | −0.001 | 0.0001 |
| VASP | r2scan+rvv10 | 600 | S1H2 | 650.000 | 1 | −14.82476 | −0.001 | 0.0002 |
| VASP | r2scan+rvv10 | 600 | O1H2 | 650.000 | 1 | −15.06425 | −0.002 | 0.0013 |
| VASP | r2scan+rvv10 | 600 | O1H2 | 650.000 | 1 | −15.06427 | −0.002 | 0.0012 |
| VASP | r2scan+rvv10 (spin) | 500 | Sn4S4 | 25.515 | 10 | −132.72158 |  | 0.0252 |
| VASP | r2scan+rvv10 | 600 | Sn4S4 | 24.638 | 8 | −132.74426 | 0.029 | 0.0032 |
| VASP | r2scan+rvv10 | 600 | Sn4S4 | 24.638 | 27 | −132.76723 | 0.047 | 0.0609 |
| VASP | r2scan+rvv10 (spin) | 500 | Sn12O24 | 12.013 | 6 | −499.65001 |  | 0.0407 |
| VASP | r2scan+rvv10 | 600 | Sn12O24 | 11.934 | 6 | −499.66321 | 0.078 | 0.0116 |
| VASP | r2scan+rvv10 | 600 | Sn12O24 | 11.934 | 18 | −499.67825 | 0.030 | 0.0098 |
| VASP | r2scan+rvv10 (spin) | 500 | V4O6 | 10.055 | 17 | −124.83839 |  | 0.1043 |
| VASP | r2scan+rvv10 (spin) | 600 | V4O6 | 9.929 | 23 | −124.89389 | 0.062 | 0.0099 |
| VASP | r2scan+rvv10 | 500 | V4O6 | 9.929 | 40 | −122.35836 |  | 0.6744 |
| VASP | r2scan+rvv10 (spin) | 500 | V4O6 | 9.929 | 40 | −124.84104 |  | 0.0138 |
| VASP | r2scan+rvv10 (spin) | 500 | V4O6 | 9.929 | 40 | −124.65085 |  | 0.2941 |
| VASP | r2scan+rvv10 (spin) | 500 | V4O6 | 9.929 | 40 | −124.71621 |  | 0.3290 |
| VASP | r2scan+rvv10 (spin) | 500 | V4O6 | 9.929 | 40 | −124.72509 |  | 0.3484 |
| VASP | r2scan+rvv10 (spin) | 500 | V8O12 | 9.929 | 26 | −249.75423 |  | 0.2967 |
| VASP | r2scan+rvv10 (spin) | 500 | V4O6 | 9.929 | 44 | −124.84131 |  | 0.0165 |
| VASP | r2scan+rvv10 (spin) | 500 | V8O12 | 9.929 | 26 | −249.70000 |  | 0.3802 |
| VASP | r2scan+rvv10 (spin) | 500 | V8O12 | 9.929 | 26 | −249.47621 |  | 0.4850 |
| VASP | r2scan+rvv10 (spin) | 600 | V8O12 | 9.792 | 14 | −249.95290 | 0.009 | 0.0131 |
| VASP | r2scan+rvv10 (spin) | 600 | V8O12 | 9.826 | 14 | −249.88004 | 0.149 | 0.0253 |
| VASP | r2scan+rvv10 (spin) | 600 | V8O12 | 9.792 | 73 | −249.95339 | −0.009 | 0.0189 |
| VASP | r2scan+rvv10 (spin) | 600 | V8O12 | 9.826 | 73 | −249.87248 | 0.065 | 0.0398 |
